# Searches of neighbouring compositions: MnAg2B12O21

DFT here is VASP in r²SCAN+rVV10. “The potential” is a learned interatomic potential.

MnAgB4O8, as DFT relaxed it:
P1; a 4.353, b 6.034, c 9.864, α 89.8, β 84.9, γ 89.1
Mn 0.297 0.801 0.867
Mn 0.736 0.296 0.129
Ag 0.269 0.970 0.314
Ag 0.784 0.470 0.693
B 0.743 0.090 0.866
B 0.187 0.591 0.133
B 0.743 0.966 0.619
B 0.325 0.468 0.378
B 0.268 0.744 0.575
B 0.802 0.246 0.421
B 0.224 0.318 0.931
B 0.700 0.815 0.066
O 0.848 0.100 0.725
O 0.228 0.609 0.274
O 0.886 0.264 0.941
O 0.856 0.613 0.108
O 0.441 0.848 0.671
O 0.625 0.346 0.324
O 0.733 0.996 0.158
O 0.285 0.500 0.838
O 0.282 0.369 0.077
O 0.816 0.867 0.921
O 0.415 0.590 0.494
O 0.657 0.095 0.504
O 0.401 0.115 0.890
O 0.362 0.765 0.057
O 0.961 0.787 0.573
O 0.106 0.292 0.424
Mn has 5 O at 1.83–2.15 Å; Ag has 3 or 5 O at 2.23–2.73 Å; B has 3 or 4 O at 1.35–1.55 Å.

The relaxation of MnAgB4O8 on the coarser k-mesh, printed by the script:
step   energy/eV  volume/Å³  force/(eV/Å)  pressure/GPa  cycles
   1  -282.53193    257.155        0.1677         0.926      19
   2   -282.5444     258.01        0.0256         0.007      11

VASP's OSZICAR for MnAgB4O8, on the final 5×4×3 k-mesh:
       N       E                     dE             d eps       ncg     rms          rms(c)
DAV:   1     0.380934596094E+04    0.38093E+04   -0.10527E+05 22928   0.213E+03
DAV:   2     0.251939410350E+03   -0.35574E+04   -0.33198E+04 22800   0.108E+03
DAV:   3    -0.327782151087E+03   -0.57972E+03   -0.53336E+03 30696   0.440E+02
DAV:   4    -0.382129767285E+03   -0.54348E+02   -0.52601E+02 31688   0.160E+02
DAV:   5    -0.386147002485E+03   -0.40172E+01   -0.39070E+01 31600   0.386E+01
DAV:   6    -0.386662304598E+03   -0.51530E+00   -0.50424E+00 31640   0.137E+01    0.426E+01
DAV:   7    -0.289037844549E+03    0.97624E+02   -0.64041E+01 28760   0.860E+01    0.189E+01
DAV:   8    -0.283129979355E+03    0.59079E+01   -0.24689E+01 30288   0.477E+01    0.105E+01
DAV:   9    -0.282619440653E+03    0.51054E+00   -0.27398E+00 29840   0.125E+01    0.690E+00
DAV:  10    -0.282450247438E+03    0.16919E+00   -0.16678E+00 29288   0.104E+01    0.374E+00
DAV:  11    -0.282541019441E+03   -0.90772E-01   -0.37257E-01 30072   0.664E+00    0.120E+00
DAV:  12    -0.282551475787E+03   -0.10456E-01   -0.68010E-02 28760   0.224E+00    0.623E-01
DAV:  13    -0.282554354311E+03   -0.28785E-02   -0.13370E-02 28640   0.165E+00    0.260E-01
DAV:  14    -0.282555235869E+03   -0.88156E-03   -0.22058E-03 29872   0.425E-01    0.141E-01
DAV:  15    -0.282555220258E+03    0.15610E-04   -0.10862E-03 30712   0.231E-01    0.457E-02
DAV:  16    -0.282555278695E+03   -0.58437E-04   -0.12118E-04 27600   0.100E-01    0.245E-02
DAV:  17    -0.282555294838E+03   -0.16143E-04   -0.13535E-05 14536   0.467E-02    0.128E-02
DAV:  18    -0.282555303942E+03   -0.91040E-05   -0.89967E-06 13160   0.442E-02    0.534E-03
DAV:  19    -0.282555304876E+03   -0.93373E-06   -0.67813E-06 12400   0.485E-02
   1 F= -.28255530E+03 E0= -.28255530E+03  d E =-.933368E-22  mag=     8.0000

MnAgB6O11, as DFT relaxed it:
P1; a 4.345, b 5.169, c 8.205, α 77.4, β 81.7, γ 87.9
Mn 0.796 0.640 0.193
Ag 0.017 0.606 0.767
B 0.402 0.385 0.504
B 0.802 0.049 0.425
B 0.745 0.201 0.028
B 0.282 0.953 0.015
B 0.306 0.844 0.340
B 0.490 0.996 0.714
O 0.646 0.896 0.325
O 0.327 0.227 0.663
O 0.939 0.984 0.009
O 0.292 0.750 0.177
O 0.440 0.190 0.017
O 0.418 0.841 0.871
O 0.723 0.924 0.604
O 0.660 0.332 0.395
O 0.122 0.064 0.368
O 0.228 0.607 0.474
O 0.877 0.427 0.045
Mn has 4 O at 1.80–2.12 Å; Ag has 5 O at 2.27–2.57 Å; B has 3 or 4 O at 1.35–1.55 Å.

The relaxation of MnAgB6O11 on the coarser k-mesh, printed by the script:
step   energy/eV  volume/Å³  force/(eV/Å)  pressure/GPa  cycles
   1   -185.8359    177.796        0.1504         0.711      20
   2  -185.84332     177.94        0.0234        -0.018      10
   3  -185.84363    177.972        0.0114        -0.006      12

VASP's OSZICAR for MnAgB6O11, on the final 6×5×3 k-mesh:
       N       E                     dE             d eps       ncg     rms          rms(c)
DAV:   1     0.176862890374E+04    0.17686E+04   -0.70063E+04 25434   0.195E+03
DAV:   2    -0.176994915098E+02   -0.17863E+04   -0.16524E+04 23006   0.990E+02
DAV:   3    -0.238693729413E+03   -0.22099E+03   -0.21301E+03 28376   0.315E+02
DAV:   4    -0.249388470970E+03   -0.10695E+02   -0.10456E+02 29232   0.801E+01
DAV:   5    -0.249899094299E+03   -0.51062E+00   -0.49929E+00 25880   0.141E+01
DAV:   6    -0.249949039743E+03   -0.49945E-01   -0.49358E-01 28360   0.499E+00    0.322E+01
DAV:   7    -0.190480185140E+03    0.59469E+02   -0.37024E+01 26712   0.706E+01    0.152E+01
DAV:   8    -0.186464033440E+03    0.40162E+01   -0.10354E+01 29056   0.385E+01    0.832E+00
DAV:   9    -0.185870880454E+03    0.59315E+00   -0.21750E+00 28360   0.114E+01    0.547E+00
DAV:  10    -0.185793445373E+03    0.77435E-01   -0.56417E-01 28656   0.618E+00    0.356E+00
DAV:  11    -0.185834010024E+03   -0.40565E-01   -0.30803E-01 23776   0.710E+00    0.978E-01
DAV:  12    -0.185842653446E+03   -0.86434E-02   -0.55294E-02 28720   0.410E+00    0.433E-01
DAV:  13    -0.185843153720E+03   -0.50027E-03   -0.51464E-03 29464   0.118E+00    0.251E-01
DAV:  14    -0.185843595585E+03   -0.44186E-03   -0.36768E-03 28344   0.989E-01    0.117E-01
DAV:  15    -0.185843753810E+03   -0.15822E-03   -0.64492E-04 27592   0.444E-01    0.511E-02
DAV:  16    -0.185843810383E+03   -0.56574E-04   -0.15453E-04 28424   0.170E-01    0.276E-02
DAV:  17    -0.185843816969E+03   -0.65858E-05   -0.22837E-05 16664   0.570E-02    0.162E-02
DAV:  18    -0.185843831101E+03   -0.14132E-04   -0.20013E-05 17208   0.567E-02    0.655E-03
DAV:  19    -0.185843833699E+03   -0.25984E-05   -0.42945E-06 12528   0.391E-02
   1 F= -.18584383E+03 E0= -.18584383E+03  d E =-.281632E-23  mag=     4.0000

AgB3O5, as DFT relaxed it:
Pna21; a 10.295, b 8.305, c 3.850, α 90.0, β 90.0, γ 90.0
Ag 4a 0.424 0.411 0.744
B 4a 0.663 0.247 0.089
B 4a 0.688 0.961 0.280
B 4a 0.529 0.898 0.823
O 4a 0.533 0.245 0.181
O 4a 0.703 0.391 0.960
O 4a 0.736 0.113 0.128
O 4a 0.634 0.853 0.032
O 4a 0.573 0.009 0.525
Ag has 5 O at 2.37–2.80 Å; B has 3 or 4 O at 1.35–1.56 Å.

The relaxation of AgB3O5 on the coarser k-mesh, printed by the script:
step   energy/eV  volume/Å³  force/(eV/Å)  pressure/GPa  cycles
   1  -357.61135    334.668        0.1245        -1.537       8
   2  -357.64789    329.215        0.0214        -0.016      11

VASP's OSZICAR for AgB3O5, on the final 6×3×3 k-mesh:
       N       E                     dE             d eps       ncg     rms          rms(c)
DAV:   1    -0.357716431665E+03   -0.35772E+03   -0.75703E+00  7192   0.174E+01    0.234E+00
DAV:   2    -0.357653470013E+03    0.62962E-01   -0.30612E-01  7920   0.418E+00    0.134E+00
DAV:   3    -0.357652786324E+03    0.68369E-03   -0.12321E-01  7776   0.170E+00    0.560E-01
DAV:   4    -0.357651099735E+03    0.16866E-02   -0.22690E-02  7880   0.105E+00    0.241E-01
DAV:   5    -0.357650932627E+03    0.16711E-03   -0.30787E-03  7576   0.330E-01    0.473E-02
DAV:   6    -0.357650945863E+03   -0.13236E-04   -0.14897E-04  7936   0.113E-01    0.266E-02
DAV:   7    -0.357650967439E+03   -0.21576E-04   -0.18029E-05  4440   0.458E-02    0.749E-03
DAV:   8    -0.357650971911E+03   -0.44722E-05   -0.21063E-05  3968   0.373E-02
   1 F= -.35765097E+03 E0= -.35765097E+03  d E =-.182748E-24

Mn4AgO8, as DFT relaxed it:
I4/m; a 9.675, b 9.675, c 2.898, α 90.0, β 90.0, γ 90.0
Mn 8h 0.832 0.351 0.000
Ag 2a 0.000 0.000 0.000
O 8h 0.697 0.348 0.500
O 8h 0.955 0.336 0.500
Mn has 6 O at 1.87–1.95 Å; Ag has 4 O at 2.41 Å.

The relaxation of Mn4AgO8 on the coarser k-mesh, printed by the script:
step   energy/eV  volume/Å³  force/(eV/Å)  pressure/GPa  cycles
   1  -153.75395    136.183        0.0598         -0.66      19
   2   -153.7579    135.567        0.0238         0.087      11
   3  -153.75789    135.632        0.0057         0.017      14

VASP's OSZICAR for Mn4AgO8, on the final 12×5×5 k-mesh:
       N       E                     dE             d eps       ncg     rms          rms(c)
DAV:   1     0.360568378900E+04    0.36057E+04   -0.65014E+04 67694   0.286E+03
DAV:   2     0.517518110239E+03   -0.30882E+04   -0.29226E+04 65774   0.122E+03
DAV:   3    -0.123368210070E+03   -0.64089E+03   -0.57649E+03 92442   0.695E+02
DAV:   4    -0.224080727513E+03   -0.10071E+03   -0.89137E+02 99398   0.302E+02
DAV:   5    -0.237178180821E+03   -0.13097E+02   -0.12290E+02 99352   0.120E+02
DAV:   6    -0.238838109580E+03   -0.16599E+01   -0.16064E+01 99664   0.379E+01    0.545E+01
DAV:   7    -0.156782473528E+03    0.82056E+02   -0.83331E+01 82560   0.170E+02    0.170E+01
DAV:   8    -0.153287068589E+03    0.34954E+01   -0.28400E+01 93696   0.738E+01    0.877E+00
DAV:   9    -0.153795937770E+03   -0.50887E+00   -0.19225E+00 94064   0.182E+01    0.689E+00
DAV:  10    -0.153710682478E+03    0.85255E-01   -0.13181E+00 75664   0.195E+01    0.242E+00
DAV:  11    -0.153760891135E+03   -0.50209E-01   -0.37460E-01 99760   0.840E+00    0.132E+00
DAV:  12    -0.153765439319E+03   -0.45482E-02   -0.55817E-02 94920   0.571E+00    0.587E-01
DAV:  13    -0.153768937400E+03   -0.34981E-02   -0.15091E-02 96680   0.150E+00    0.278E-01
DAV:  14    -0.153769917918E+03   -0.98052E-03   -0.21060E-03 99712   0.667E-01    0.160E-01
DAV:  15    -0.153770355365E+03   -0.43745E-03   -0.68935E-04 98248   0.476E-01    0.751E-02
DAV:  16    -0.153770397958E+03   -0.42593E-04   -0.26753E-04 92000   0.228E-01    0.304E-02
DAV:  17    -0.153770384064E+03    0.13894E-04   -0.29058E-05 67408   0.132E-01    0.171E-02
DAV:  18    -0.153770383928E+03    0.13646E-06   -0.10403E-05 42712   0.876E-02
   1 F= -.15377038E+03 E0= -.15375856E+03  d E =-.236445E-01  mag=    13.0004

Ag, as DFT relaxed it:
Fm-3m; a 4.077, b 4.077, c 4.077, α 90.0, β 90.0, γ 90.0
Ag 4a 0.000 0.000 0.000
Ag has 12 neighbours at 2.88 Å.

The relaxation of Ag on the coarser k-mesh, printed by the script:
step  energy/eV  volume/Å³  force/(eV/Å)  pressure/GPa  cycles
   1  -18.77805     17.445             0        -3.073       8
   2  -18.78303     16.865             0         0.526      11
   3  -18.78316     16.947             0        -0.042      11

VASP's OSZICAR for Ag, on the final 14×14×14 k-mesh:
       N       E                     dE             d eps       ncg     rms          rms(c)
DAV:   1    -0.187787580766E+02   -0.18779E+02   -0.31800E-01  8416   0.785E+00    0.956E-01
DAV:   2    -0.187648944298E+02    0.13864E-01   -0.16032E-02  7904   0.272E+00    0.458E-01
DAV:   3    -0.187645590212E+02    0.33541E-03   -0.11151E-03  6632   0.341E-01    0.224E-01
DAV:   4    -0.187640733439E+02    0.48568E-03   -0.45088E-04  7256   0.281E-01    0.179E-02
DAV:   5    -0.187640850619E+02   -0.11718E-04   -0.10723E-05  6832   0.247E-02    0.825E-03
DAV:   6    -0.187640863339E+02   -0.12720E-05   -0.80777E-07  6624   0.837E-03    0.156E-03
DAV:   7    -0.187640861601E+02    0.17378E-06   -0.16397E-07  5536   0.361E-03
   1 F= -.18764086E+02 E0= -.18763301E+02  d E =-.157020E-02

The lowest states of the two searches for MnAg2B10O18, in the potential:
group  atoms  Å³/atom  meV/atom
P1        62    10.95       0.0
P1        62    10.84       2.1
P1        62    11.16       2.6
P1        62    10.83       3.4
P1        62    11.07       4.4
P1        62    10.76       5.7
P1        62    13.89      25.9
P1        62    12.09      26.0
P1        62    12.10      28.4
P1        31    12.17      29.6
P1        62    11.64      29.6
P1        62    12.47      32.1

The lowest of them:
P1; a 4.841, b 11.185, c 12.580, α 87.9, β 86.7, γ 86.9
Mn 0.138 0.987 0.041
Mn 0.637 0.039 0.925
Ag 0.199 0.285 0.947
Ag 0.061 0.692 0.000
Ag 0.096 0.066 0.316
Ag 0.583 0.493 0.443
B 0.838 0.147 0.107
B 0.141 0.932 0.817
B 0.610 0.845 0.089
B 0.679 0.263 0.794
B 0.516 0.201 0.426
B 0.777 0.753 0.614
B 0.857 0.501 0.236
B 0.795 0.473 0.829
B 0.560 0.557 0.654
B 0.057 0.557 0.649
B 0.187 0.124 0.563
B 0.826 0.817 0.426
B 0.308 0.445 0.158
B 0.286 0.547 0.828
B 0.761 0.722 0.251
B 0.544 0.245 0.610
B 0.269 0.740 0.728
B 0.623 0.299 0.240
B 0.885 0.953 0.562
B 0.533 0.505 0.987
O 0.767 0.877 0.632
O 0.766 0.535 0.929
O 0.309 0.952 0.903
O 0.409 0.087 0.044
O 0.901 0.125 0.995
O 0.778 0.905 0.015
O 0.248 0.864 0.736
O 0.754 0.254 0.141
O 0.304 0.188 0.636
O 0.741 0.750 0.145
O 0.066 0.514 0.159
O 0.052 0.504 0.769
O 0.036 0.692 0.660
O 0.628 0.264 0.503
O 0.699 0.283 0.685
O 0.789 0.812 0.318
O 0.343 0.347 0.221
O 0.260 0.674 0.829
O 0.791 0.344 0.855
O 0.771 0.398 0.282
O 0.599 0.203 0.323
O 0.534 0.693 0.665
O 0.547 0.508 0.767
O 0.755 0.605 0.285
O 0.305 0.124 0.459
O 0.777 0.730 0.498
O 0.323 0.520 0.603
O 0.818 0.521 0.604
O 0.918 0.927 0.455
O 0.964 0.061 0.592
O 0.296 0.491 0.934
O 0.527 0.489 0.094
O 0.882 0.982 0.821
O 0.943 0.048 0.162
O 0.536 0.170 0.841
O 0.332 0.860 0.103
Mn has 6 O at 1.77–2.06 Å; Ag has 3 to 7 O at 2.13–2.77 Å; B has 3 or 4 O at 1.32–1.60 Å.

The lowest of them:
Pmmn (origin choice 1); a 5.182, b 10.918, c 6.616, α 90.0, β 90.0, γ 90.0
Mn 2b 0.000 0.500 0.970
Ag 2a 0.500 0.500 0.461
B 4e 0.500 0.384 0.953
B 8g 0.247 0.290 0.247
B 4e 0.000 0.380 0.552
O 2a 0.500 0.500 0.850
O 4e 0.000 0.215 0.221
O 4e 0.500 0.214 0.272
O 8g 0.776 0.637 0.429
O 8g 0.272 0.632 0.073
O 2b 0.000 0.500 0.650
Mn has 5 O at 2.11–2.13 Å; Ag has 4 O at 2.08 Å; B has 4 O at 1.43–1.57 Å.

The lowest states of the two searches for MnAgB6O11, in the potential:
group  atoms  Å³/atom  meV/atom
P1        19     9.36       0.0
P1        38     9.21       6.2
P1        19     9.49       6.8
P1        38     9.33       7.2
P1        38    10.00      12.2
P1        19     9.00      15.0
P1        19    10.04      18.5
P1        38     9.41      18.8
P1        38     9.41      18.8
P1        19     9.78      19.6
P1        19    10.36      23.8
P1        19     9.34      24.9

The lowest of them:
P1; a 4.342, b 5.173, c 8.196, α 77.5, β 81.6, γ 87.8
Mn 0.795 0.639 0.193
Ag 0.019 0.611 0.766
B 0.403 0.386 0.503
B 0.801 0.049 0.424
B 0.743 0.198 0.030
B 0.282 0.952 0.016
B 0.307 0.843 0.340
B 0.491 0.999 0.714
O 0.646 0.895 0.325
O 0.329 0.230 0.663
O 0.937 0.981 0.012
O 0.295 0.749 0.177
O 0.438 0.188 0.017
O 0.417 0.843 0.870
O 0.723 0.925 0.604
O 0.661 0.332 0.394
O 0.122 0.063 0.367
O 0.229 0.608 0.474
O 0.875 0.425 0.045
Mn has 4 O at 1.80–2.09 Å; Ag has 5 O at 2.28–2.57 Å; B has 3 or 4 O at 1.35–1.55 Å.

The lowest states of the two searches for MnAgB10O17, in the potential:
group  atoms  Å³/atom  meV/atom
P1        58    11.05       0.0
P1        58    11.01       0.9
P1        58    11.01       0.9
P1        58    10.48       4.6
P1        58    10.48       5.0
P1        58    10.52       6.9
P1        58    10.75       8.0
P1        58    10.74       8.0
P1        58    10.61       8.3
P1        58    11.15       9.6
P1        58    11.01      10.6
P1        58    10.48      11.5

The lowest of them:
P1; a 6.119, b 10.066, c 10.959, α 107.9, β 93.2, γ 91.5
Mn 0.775 0.340 0.955
Mn 0.264 0.373 0.804
Ag 0.528 0.277 0.286
Ag 0.407 0.803 0.250
B 0.866 0.767 0.261
B 0.064 0.589 0.122
B 0.394 0.441 0.067
B 0.734 0.522 0.224
B 0.508 0.916 0.995
B 0.007 0.012 0.325
B 0.150 0.224 0.071
B 0.223 0.536 0.601
B 0.984 0.534 0.418
B 0.571 0.180 0.705
B 0.851 0.204 0.496
B 0.034 0.123 0.685
B 0.497 0.926 0.587
B 0.837 0.911 0.712
B 0.521 0.347 0.576
B 0.990 0.541 0.800
B 0.247 0.722 0.509
B 0.185 0.008 0.133
B 0.834 0.066 0.040
B 0.772 0.767 0.849
O 0.615 0.044 0.011
O 0.196 0.995 0.263
O 0.231 0.328 0.034
O 0.288 0.677 0.611
O 0.944 0.144 0.384
O 0.707 0.675 0.271
O 0.512 0.428 0.949
O 0.272 0.569 0.092
O 0.893 0.491 0.113
O 0.540 0.439 0.173
O 0.664 0.276 0.488
O 0.866 0.905 0.334
O 0.324 0.906 0.053
O 0.028 0.484 0.518
O 0.826 0.472 0.325
O 0.104 0.649 0.407
O 0.020 0.727 0.174
O 0.830 0.630 0.811
O 0.182 0.529 0.735
O 0.338 0.846 0.500
O 0.254 0.153 0.141
O 0.987 0.438 0.859
O 0.684 0.184 0.814
O 0.507 0.066 0.603
O 0.189 0.187 0.778
O 0.974 0.986 0.662
O 0.635 0.865 0.651
O 0.595 0.796 0.920
O 0.505 0.310 0.688
O 0.403 0.444 0.551
O 0.956 0.981 0.085
O 0.896 0.864 0.812
O 0.926 0.191 0.029
O 0.939 0.201 0.612
Mn has 5 O at 1.84–2.12 Å; Ag has 4 or 6 O at 2.30–2.70 Å; B has 3 or 4 O at 1.31–1.55 Å.

The lowest states of the two searches for MnAg2B8O15, in the potential:
group  atoms  Å³/atom  meV/atom
P1        26    10.20       0.0
P1        26    11.08       6.8
P1        52    10.43       8.6
P1        26    10.47       8.7
P1        26    10.45      11.7
P1        26    10.23      11.8
P1        52     9.62      13.4
P1        52     8.88      14.8
P1        52     9.67      15.0
P1        52     8.88      15.5
P1        52     8.87      17.3
P1        52     8.90      19.2

The lowest of them:
P1; a 6.431, b 6.499, c 6.873, α 82.5, β 68.7, γ 87.8
Mn 0.871 0.549 0.656
Ag 0.243 0.577 0.873
Ag 0.910 0.137 0.008
B 0.336 0.123 0.141
B 0.667 0.887 0.583
B 0.302 0.043 0.602
B 0.718 0.698 0.280
B 0.012 0.174 0.456
B 0.583 0.257 0.622
B 0.512 0.455 0.189
B 0.570 0.811 0.994
O 0.423 0.984 0.002
O 0.638 0.500 0.306
O 0.707 0.796 0.771
O 0.440 0.875 0.593
O 0.369 0.226 0.639
O 0.109 0.133 0.237
O 0.441 0.614 0.081
O 0.474 0.250 0.189
O 0.805 0.757 0.423
O 0.714 0.837 0.115
O 0.613 0.411 0.721
O 0.750 0.113 0.531
O 0.030 0.387 0.469
O 0.102 0.025 0.582
O 0.933 0.467 0.873
Mn has 4 O at 1.70–1.98 Å; Ag has 3 or 4 O at 2.14–2.55 Å; B has 3 or 4 O at 1.34–1.62 Å.

The lowest states of the two searches for MnAgB4O8, in the potential:
group  atoms  Å³/atom  meV/atom
P1        28     9.18       0.0
P21       28     9.19       0.2
P1        28     9.28       0.5
P21       28     9.20       7.2
P1        28     9.29      10.6
P1        28     9.30      12.9
Cc        28     8.20      24.1
Cm        14     8.20      24.6
Cm        28     8.19      25.0
Cc        28     9.50      25.2
P1        14     8.15      26.9
P1        14     9.72      27.4

The lowest of them:
P1; a 4.345, b 6.026, c 9.860, α 89.9, β 85.0, γ 89.2
Mn 0.296 0.802 0.868
Mn 0.737 0.298 0.128
Ag 0.284 0.967 0.316
Ag 0.776 0.467 0.691
B 0.742 0.091 0.865
B 0.187 0.593 0.133
B 0.741 0.965 0.620
B 0.324 0.467 0.377
B 0.266 0.743 0.576
B 0.802 0.245 0.420
B 0.224 0.319 0.932
B 0.701 0.817 0.066
O 0.846 0.101 0.724
O 0.228 0.610 0.275
O 0.887 0.265 0.940
O 0.857 0.615 0.108
O 0.440 0.848 0.671
O 0.624 0.347 0.324
O 0.738 0.998 0.156
O 0.288 0.502 0.840
O 0.280 0.369 0.078
O 0.814 0.867 0.920
O 0.412 0.588 0.495
O 0.658 0.092 0.503
O 0.401 0.117 0.891
O 0.364 0.766 0.057
O 0.959 0.784 0.576
O 0.106 0.289 0.422
Mn has 5 O at 1.83–2.14 Å; Ag has 3 or 4 O at 2.22–2.70 Å; B has 3 or 4 O at 1.35–1.54 Å.
